# Phonons of S2 in DFT: Ca2Hf3Se8S24

Calculated with VASP (r²SCAN+rVV10) and phonopy.

## The displacements

| Run | Atom | Displacement (Å) | Energy above the undisplaced cell (meV) | Restoring force over displacement (eV/Å²) | Electronic steps |
| --- | --- | --- | --- | --- | --- |
| 1 | S 1 | 0.0200 0.0000 0.0000 | 2.56 | 12.616 | 12 |
| 2 | S 1 | 0.0053 0.0193 −0.0000 | 2.35 | 11.925 | 12 |
| 3 | S 1 | 0.0002 0.0044 0.0195 | 1.23 | 7.230 | 12 |
| 4 | S 2 | 0.0200 0.0000 0.0000 | 3.02 | 14.223 | 12 |
| 5 | S 2 | 0.0053 0.0193 −0.0000 | 1.73 | 8.551 | 12 |
| 6 | S 2 | 0.0002 0.0044 0.0195 | 1.46 | 7.861 | 12 |
| 7 | S 3 | 0.0200 0.0000 0.0000 | 1.23 | 6.938 | 12 |
| 8 | S 3 | 0.0053 0.0193 −0.0000 | 2.90 | 13.905 | 12 |
| 9 | S 3 | 0.0002 0.0044 0.0195 | 1.44 | 6.853 | 12 |
| 10 | S 4 | 0.0200 0.0000 0.0000 | 3.11 | 15.587 | 12 |
| 11 | S 4 | 0.0053 0.0193 −0.0000 | 1.45 | 7.100 | 12 |
| 12 | S 4 | 0.0002 0.0044 0.0195 | 0.69 | 3.815 | 12 |
| 13 | S 5 | 0.0200 0.0000 0.0000 | 2.00 | 9.045 | 12 |
| 14 | S 5 | 0.0053 0.0193 −0.0000 | 1.32 | 7.078 | 12 |
| 15 | S 5 | 0.0002 0.0044 0.0195 | 1.63 | 8.047 | 12 |
| 16 | S 6 | 0.0200 0.0000 0.0000 | 1.43 | 7.053 | 12 |
| 17 | S 6 | 0.0053 0.0193 −0.0000 | 1.47 | 7.510 | 12 |
| 18 | S 6 | 0.0002 0.0044 0.0195 | 2.12 | 11.271 | 12 |
| 19 | S 7 | 0.0200 0.0000 0.0000 | 1.32 | 6.389 | 12 |
| 20 | S 7 | 0.0053 0.0193 −0.0000 | 2.52 | 12.031 | 12 |
| 21 | S 7 | 0.0002 0.0044 0.0195 | 1.68 | 8.086 | 12 |
| 22 | S 8 | 0.0200 0.0000 0.0000 | 1.97 | 9.558 | 12 |
| 23 | S 8 | 0.0053 0.0193 −0.0000 | 1.95 | 9.819 | 12 |
| 24 | S 8 | 0.0002 0.0044 0.0195 | 1.16 | 5.647 | 12 |
| 25 | S 9 | 0.0200 0.0000 0.0000 | 3.05 | 15.398 | 12 |
| 26 | S 9 | 0.0053 0.0193 −0.0000 | 1.37 | 6.156 | 12 |
| 27 | S 9 | 0.0002 0.0044 0.0195 | 1.18 | 5.930 | 12 |
| 28 | S 10 | 0.0200 0.0000 0.0000 | 2.72 | 13.368 | 13 |
| 29 | S 10 | 0.0053 0.0193 −0.0000 | 1.47 | 8.078 | 12 |
| 30 | S 10 | 0.0002 0.0044 0.0195 | 1.05 | 5.730 | 12 |
| 31 | S 11 | 0.0200 0.0000 0.0000 | 1.66 | 8.949 | 12 |
| 32 | S 11 | 0.0053 0.0193 −0.0000 | 2.16 | 9.791 | 12 |
| 33 | S 11 | 0.0002 0.0044 0.0195 | 1.00 | 5.967 | 12 |
| 34 | S 12 | 0.0200 0.0000 0.0000 | 3.06 | 15.526 | 12 |
| 35 | S 12 | 0.0053 0.0193 −0.0000 | 0.91 | 4.862 | 12 |
| 36 | S 12 | 0.0002 0.0044 0.0195 | 1.95 | 9.834 | 12 |
| 37 | S 13 | 0.0200 0.0000 0.0000 | 1.28 | 7.277 | 12 |
| 38 | S 13 | 0.0053 0.0193 −0.0000 | 3.11 | 15.697 | 12 |
| 39 | S 13 | 0.0002 0.0044 0.0195 | 2.28 | 11.070 | 12 |
| 40 | S 14 | 0.0200 0.0000 0.0000 | 1.64 | 7.797 | 12 |
| 41 | S 14 | 0.0053 0.0193 −0.0000 | 2.15 | 10.768 | 12 |
| 42 | S 14 | 0.0002 0.0044 0.0195 | 1.42 | 7.877 | 12 |
| 43 | S 15 | 0.0200 0.0000 0.0000 | 1.84 | 9.045 | 12 |
| 44 | S 15 | 0.0053 0.0193 −0.0000 | 1.52 | 8.319 | 12 |
| 45 | S 15 | 0.0002 0.0044 0.0195 | 1.39 | 7.994 | 12 |
| 46 | S 16 | 0.0200 0.0000 0.0000 | 1.61 | 8.313 | 13 |
| 47 | S 16 | 0.0053 0.0193 −0.0000 | 2.36 | 12.367 | 12 |
| 48 | S 16 | 0.0002 0.0044 0.0195 | 1.22 | 5.912 | 12 |
| 49 | S 17 | 0.0200 0.0000 0.0000 | 1.15 | 5.637 | 12 |
| 50 | S 17 | 0.0053 0.0193 −0.0000 | 2.25 | 10.792 | 12 |
| 51 | S 17 | 0.0002 0.0044 0.0195 | 2.37 | 11.729 | 12 |
| 52 | S 18 | 0.0200 0.0000 0.0000 | 0.92 | 4.919 | 12 |
| 53 | S 18 | 0.0053 0.0193 −0.0000 | 2.25 | 11.417 | 12 |
| 54 | S 18 | 0.0002 0.0044 0.0195 | 1.59 | 7.668 | 12 |
| 55 | S 19 | 0.0200 0.0000 0.0000 | 2.37 | 12.136 | 12 |
| 56 | S 19 | 0.0053 0.0193 −0.0000 | 0.99 | 5.216 | 12 |
| 57 | S 19 | 0.0002 0.0044 0.0195 | 1.73 | 9.080 | 12 |
| 58 | S 20 | 0.0200 0.0000 0.0000 | 2.51 | 12.625 | 12 |
| 59 | S 20 | 0.0053 0.0193 −0.0000 | 1.41 | 6.879 | 12 |
| 60 | S 20 | 0.0002 0.0044 0.0195 | 1.60 | 7.918 | 12 |
| 61 | S 21 | 0.0200 0.0000 0.0000 | 1.80 | 8.976 | 12 |
| 62 | S 21 | 0.0053 0.0193 −0.0000 | 1.94 | 9.650 | 12 |
| 63 | S 21 | 0.0002 0.0044 0.0195 | 2.13 | 10.425 | 12 |
| 64 | S 22 | 0.0200 0.0000 0.0000 | 2.23 | 11.399 | 12 |
| 65 | S 22 | 0.0053 0.0193 −0.0000 | 2.81 | 14.295 | 12 |
| 66 | S 22 | 0.0002 0.0044 0.0195 | 1.46 | 6.318 | 12 |
| 67 | S 23 | 0.0200 0.0000 0.0000 | 0.76 | 4.149 | 12 |
| 68 | S 23 | 0.0053 0.0193 −0.0000 | 1.56 | 7.337 | 12 |
| 69 | S 23 | 0.0002 0.0044 0.0195 | 2.82 | 13.470 | 13 |
| 70 | S 24 | 0.0200 0.0000 0.0000 | 1.50 | 7.097 | 12 |
| 71 | S 24 | 0.0053 0.0193 −0.0000 | 2.42 | 12.277 | 12 |
| 72 | S 24 | 0.0002 0.0044 0.0195 | 1.55 | 7.516 | 12 |
| 73 | Ca 25 | 0.0200 0.0000 0.0000 | 0.82 | 3.723 | 12 |
| 74 | Ca 25 | 0.0053 0.0193 −0.0000 | 0.30 | 2.627 | 12 |
| 75 | Ca 25 | 0.0002 0.0044 0.0195 | 0.97 | 4.827 | 13 |
| 76 | Ca 26 | 0.0200 0.0000 0.0000 | 0.96 | 3.612 | 13 |
| 77 | Ca 26 | 0.0053 0.0193 −0.0000 | 1.09 | 5.320 | 13 |
| 78 | Ca 26 | 0.0002 0.0044 0.0195 | 1.65 | 7.348 | 12 |
| 79 | Se 27 | 0.0200 0.0000 0.0000 | 0.97 | 4.913 | 12 |
| 80 | Se 27 | 0.0053 0.0193 −0.0000 | 1.00 | 5.150 | 12 |
| 81 | Se 27 | 0.0002 0.0044 0.0195 | 1.96 | 9.407 | 12 |
| 82 | Se 28 | 0.0200 0.0000 0.0000 | 0.72 | 4.335 | 12 |
| 83 | Se 28 | 0.0053 0.0193 −0.0000 | 1.76 | 8.533 | 12 |
| 84 | Se 28 | 0.0002 0.0044 0.0195 | 2.12 | 10.499 | 12 |
| 85 | Se 29 | 0.0200 0.0000 0.0000 | 1.64 | 7.784 | 12 |
| 86 | Se 29 | 0.0053 0.0193 −0.0000 | 2.40 | 12.086 | 12 |
| 87 | Se 29 | 0.0002 0.0044 0.0195 | 1.29 | 5.556 | 12 |
| 88 | Se 30 | 0.0200 0.0000 0.0000 | 1.17 | 6.002 | 12 |
| 89 | Se 30 | 0.0053 0.0193 −0.0000 | 1.50 | 7.240 | 12 |
| 90 | Se 30 | 0.0002 0.0044 0.0195 | 1.79 | 8.948 | 12 |
| 91 | Se 31 | 0.0200 0.0000 0.0000 | 1.07 | 5.724 | 12 |
| 92 | Se 31 | 0.0053 0.0193 −0.0000 | 1.28 | 6.499 | 12 |
| 93 | Se 31 | 0.0002 0.0044 0.0195 | 2.18 | 11.003 | 12 |
| 94 | Se 32 | 0.0200 0.0000 0.0000 | 1.44 | 6.583 | 12 |
| 95 | Se 32 | 0.0053 0.0193 −0.0000 | 1.36 | 7.179 | 12 |
| 96 | Se 32 | 0.0002 0.0044 0.0195 | 1.14 | 5.710 | 12 |
| 97 | Se 33 | 0.0200 0.0000 0.0000 | 3.27 | 16.553 | 12 |
| 98 | Se 33 | 0.0053 0.0193 −0.0000 | 2.15 | 10.418 | 12 |
| 99 | Se 33 | 0.0002 0.0044 0.0195 | 0.83 | 4.455 | 12 |
| 100 | Se 34 | 0.0200 0.0000 0.0000 | 1.64 | 8.104 | 12 |
| 101 | Se 34 | 0.0053 0.0193 −0.0000 | 2.08 | 11.105 | 12 |
| 102 | Se 34 | 0.0002 0.0044 0.0195 | 0.95 | 5.077 | 12 |
| 103 | Hf 35 | 0.0200 0.0000 0.0000 | 2.85 | 14.043 | 12 |
| 104 | Hf 35 | 0.0053 0.0193 −0.0000 | 3.71 | 17.456 | 12 |
| 105 | Hf 35 | 0.0002 0.0044 0.0195 | 2.58 | 12.963 | 12 |
| 106 | Hf 36 | 0.0200 0.0000 0.0000 | 3.08 | 16.158 | 12 |
| 107 | Hf 36 | 0.0053 0.0193 −0.0000 | 3.05 | 14.771 | 12 |
| 108 | Hf 36 | 0.0002 0.0044 0.0195 | 3.33 | 16.184 | 13 |
| 109 | Hf 37 | 0.0200 0.0000 0.0000 | 2.84 | 14.640 | 12 |
| 110 | Hf 37 | 0.0053 0.0193 −0.0000 | 2.87 | 14.461 | 12 |
| 111 | Hf 37 | 0.0002 0.0044 0.0195 | 3.68 | 17.936 | 12 |
| 112 | S 1 | −0.0200 −0.0000 −0.0000 | 2.37 | 12.001 | 12 |
| 113 | S 1 | −0.0053 −0.0193 0.0000 | 2.30 | 11.326 | 12 |
| 114 | S 1 | −0.0002 −0.0044 −0.0195 | 1.58 | 6.837 | 12 |
| 115 | S 2 | −0.0200 −0.0000 −0.0000 | 2.86 | 15.159 | 12 |
| 116 | S 2 | −0.0053 −0.0193 0.0000 | 1.76 | 8.898 | 12 |
| 117 | S 2 | −0.0002 −0.0044 −0.0195 | 1.79 | 8.393 | 12 |
| 118 | S 3 | −0.0200 −0.0000 −0.0000 | 1.48 | 6.615 | 12 |
| 119 | S 3 | −0.0053 −0.0193 0.0000 | 2.89 | 15.065 | 12 |
| 120 | S 3 | −0.0002 −0.0044 −0.0195 | 1.34 | 7.033 | 12 |
| 121 | S 4 | −0.0200 −0.0000 −0.0000 | 2.88 | 14.397 | 12 |
| 122 | S 4 | −0.0053 −0.0193 0.0000 | 1.48 | 7.580 | 12 |
| 123 | S 4 | −0.0002 −0.0044 −0.0195 | 0.81 | 3.630 | 12 |
| 124 | S 5 | −0.0200 −0.0000 −0.0000 | 1.66 | 9.258 | 12 |
| 125 | S 5 | −0.0053 −0.0193 0.0000 | 1.51 | 7.100 | 12 |
| 126 | S 5 | −0.0002 −0.0044 −0.0195 | 1.62 | 8.264 | 12 |
| 127 | S 6 | −0.0200 −0.0000 −0.0000 | 1.37 | 6.923 | 13 |
| 128 | S 6 | −0.0053 −0.0193 0.0000 | 1.46 | 7.129 | 12 |
| 129 | S 6 | −0.0002 −0.0044 −0.0195 | 2.26 | 10.623 | 12 |
| 130 | S 7 | −0.0200 −0.0000 −0.0000 | 1.19 | 6.184 | 12 |
| 131 | S 7 | −0.0053 −0.0193 0.0000 | 2.17 | 11.441 | 12 |
| 132 | S 7 | −0.0002 −0.0044 −0.0195 | 1.52 | 7.929 | 12 |
| 133 | S 8 | −0.0200 −0.0000 −0.0000 | 1.80 | 9.304 | 12 |
| 134 | S 8 | −0.0053 −0.0193 0.0000 | 2.08 | 10.310 | 12 |
| 135 | S 8 | −0.0002 −0.0044 −0.0195 | 1.16 | 5.971 | 12 |
| 136 | S 9 | −0.0200 −0.0000 −0.0000 | 3.37 | 16.716 | 12 |
| 137 | S 9 | −0.0053 −0.0193 0.0000 | 1.17 | 6.520 | 12 |
| 138 | S 9 | −0.0002 −0.0044 −0.0195 | 1.15 | 5.717 | 12 |
| 139 | S 10 | −0.0200 −0.0000 −0.0000 | 2.44 | 12.436 | 12 |
| 140 | S 10 | −0.0053 −0.0193 0.0000 | 1.69 | 7.749 | 12 |
| 141 | S 10 | −0.0002 −0.0044 −0.0195 | 1.26 | 5.878 | 12 |
| 142 | S 11 | −0.0200 −0.0000 −0.0000 | 2.02 | 9.443 | 12 |
| 143 | S 11 | −0.0053 −0.0193 0.0000 | 1.89 | 10.453 | 12 |
| 144 | S 11 | −0.0002 −0.0044 −0.0195 | 1.35 | 5.783 | 12 |
| 145 | S 12 | −0.0200 −0.0000 −0.0000 | 3.35 | 16.534 | 12 |
| 146 | S 12 | −0.0053 −0.0193 0.0000 | 1.03 | 4.815 | 12 |
| 147 | S 12 | −0.0002 −0.0044 −0.0195 | 2.07 | 10.293 | 12 |
| 148 | S 13 | −0.0200 −0.0000 −0.0000 | 1.61 | 7.191 | 12 |
| 149 | S 13 | −0.0053 −0.0193 0.0000 | 2.98 | 14.756 | 12 |
| 150 | S 13 | −0.0002 −0.0044 −0.0195 | 2.12 | 10.875 | 12 |
| 151 | S 14 | −0.0200 −0.0000 −0.0000 | 1.45 | 7.653 | 12 |
| 152 | S 14 | −0.0053 −0.0193 0.0000 | 2.24 | 11.195 | 12 |
| 153 | S 14 | −0.0002 −0.0044 −0.0195 | 1.75 | 7.986 | 12 |
| 154 | S 15 | −0.0200 −0.0000 −0.0000 | 1.74 | 8.813 | 12 |
| 155 | S 15 | −0.0053 −0.0193 0.0000 | 1.76 | 8.063 | 12 |
| 156 | S 15 | −0.0002 −0.0044 −0.0195 | 1.72 | 7.588 | 12 |
| 157 | S 16 | −0.0200 −0.0000 −0.0000 | 1.73 | 8.365 | 12 |
| 158 | S 16 | −0.0053 −0.0193 0.0000 | 2.64 | 12.645 | 13 |
| 159 | S 16 | −0.0002 −0.0044 −0.0195 | 1.21 | 6.232 | 12 |
| 160 | S 17 | −0.0200 −0.0000 −0.0000 | 1.15 | 5.859 | 12 |
| 161 | S 17 | −0.0053 −0.0193 0.0000 | 2.11 | 10.991 | 12 |
| 162 | S 17 | −0.0002 −0.0044 −0.0195 | 2.18 | 11.036 | 12 |
| 163 | S 18 | −0.0200 −0.0000 −0.0000 | 1.04 | 4.883 | 12 |
| 164 | S 18 | −0.0053 −0.0193 0.0000 | 2.16 | 10.645 | 12 |
| 165 | S 18 | −0.0002 −0.0044 −0.0195 | 1.61 | 8.369 | 12 |
| 166 | S 19 | −0.0200 −0.0000 −0.0000 | 2.35 | 11.474 | 12 |
| 167 | S 19 | −0.0053 −0.0193 0.0000 | 1.14 | 5.426 | 13 |
| 168 | S 19 | −0.0002 −0.0044 −0.0195 | 1.78 | 8.471 | 12 |
| 169 | S 20 | −0.0200 −0.0000 −0.0000 | 2.65 | 13.233 | 12 |
| 170 | S 20 | −0.0053 −0.0193 0.0000 | 1.34 | 6.846 | 12 |
| 171 | S 20 | −0.0002 −0.0044 −0.0195 | 1.65 | 8.372 | 12 |
| 172 | S 21 | −0.0200 −0.0000 −0.0000 | 1.87 | 9.372 | 12 |
| 173 | S 21 | −0.0053 −0.0193 0.0000 | 1.97 | 9.876 | 12 |
| 174 | S 21 | −0.0002 −0.0044 −0.0195 | 2.18 | 11.142 | 12 |
| 175 | S 22 | −0.0200 −0.0000 −0.0000 | 2.39 | 11.742 | 12 |
| 176 | S 22 | −0.0053 −0.0193 0.0000 | 3.04 | 14.957 | 12 |
| 177 | S 22 | −0.0002 −0.0044 −0.0195 | 1.03 | 6.142 | 12 |
| 178 | S 23 | −0.0200 −0.0000 −0.0000 | 0.91 | 4.231 | 12 |
| 179 | S 23 | −0.0053 −0.0193 0.0000 | 1.30 | 6.953 | 12 |
| 180 | S 23 | −0.0002 −0.0044 −0.0195 | 2.49 | 13.105 | 12 |
| 181 | S 24 | −0.0200 −0.0000 −0.0000 | 1.46 | 7.713 | 12 |
| 182 | S 24 | −0.0053 −0.0193 0.0000 | 2.63 | 12.968 | 12 |
| 183 | S 24 | −0.0002 −0.0044 −0.0195 | 1.46 | 7.510 | 12 |
| 184 | Ca 25 | −0.0200 −0.0000 −0.0000 | 0.68 | 3.767 | 12 |
| 185 | Ca 25 | −0.0053 −0.0193 0.0000 | 0.75 | 2.626 | 12 |
| 186 | Ca 25 | −0.0002 −0.0044 −0.0195 | 1.00 | 5.010 | 12 |
| 187 | Ca 26 | −0.0200 −0.0000 −0.0000 | 0.48 | 3.568 | 12 |
| 188 | Ca 26 | −0.0053 −0.0193 0.0000 | 1.04 | 5.377 | 12 |
| 189 | Ca 26 | −0.0002 −0.0044 −0.0195 | 1.34 | 7.622 | 13 |
| 190 | Se 27 | −0.0200 −0.0000 −0.0000 | 1.00 | 4.902 | 12 |
| 191 | Se 27 | −0.0053 −0.0193 0.0000 | 1.10 | 5.347 | 12 |
| 192 | Se 27 | −0.0002 −0.0044 −0.0195 | 1.93 | 10.058 | 12 |
| 193 | Se 28 | −0.0200 −0.0000 −0.0000 | 1.04 | 4.426 | 12 |
| 194 | Se 28 | −0.0053 −0.0193 0.0000 | 1.61 | 8.315 | 12 |
| 195 | Se 28 | −0.0002 −0.0044 −0.0195 | 1.94 | 9.794 | 12 |
| 196 | Se 29 | −0.0200 −0.0000 −0.0000 | 1.41 | 7.467 | 12 |
| 197 | Se 29 | −0.0053 −0.0193 0.0000 | 2.30 | 11.391 | 12 |
| 198 | Se 29 | −0.0002 −0.0044 −0.0195 | 0.94 | 5.611 | 12 |
| 199 | Se 30 | −0.0200 −0.0000 −0.0000 | 1.24 | 6.082 | 12 |
| 200 | Se 30 | −0.0053 −0.0193 0.0000 | 1.42 | 7.352 | 12 |
| 201 | Se 30 | −0.0002 −0.0044 −0.0195 | 1.92 | 9.607 | 12 |
| 202 | Se 31 | −0.0200 −0.0000 −0.0000 | 1.15 | 5.387 | 12 |
| 203 | Se 31 | −0.0053 −0.0193 0.0000 | 1.27 | 6.256 | 12 |
| 204 | Se 31 | −0.0002 −0.0044 −0.0195 | 2.09 | 10.325 | 12 |
| 205 | Se 32 | −0.0200 −0.0000 −0.0000 | 1.24 | 6.834 | 12 |
| 206 | Se 32 | −0.0053 −0.0193 0.0000 | 1.56 | 7.435 | 12 |
| 207 | Se 32 | −0.0002 −0.0044 −0.0195 | 1.11 | 5.522 | 12 |
| 208 | Se 33 | −0.0200 −0.0000 −0.0000 | 3.14 | 15.507 | 12 |
| 209 | Se 33 | −0.0053 −0.0193 0.0000 | 1.99 | 10.311 | 12 |
| 210 | Se 33 | −0.0002 −0.0044 −0.0195 | 0.99 | 4.663 | 12 |
| 211 | Se 34 | −0.0200 −0.0000 −0.0000 | 1.55 | 7.853 | 12 |
| 212 | Se 34 | −0.0053 −0.0193 0.0000 | 2.24 | 10.509 | 12 |
| 213 | Se 34 | −0.0002 −0.0044 −0.0195 | 1.06 | 4.994 | 12 |
| 214 | Hf 35 | −0.0200 −0.0000 −0.0000 | 2.70 | 13.700 | 13 |
| 215 | Hf 35 | −0.0053 −0.0193 0.0000 | 3.18 | 17.041 | 12 |
| 216 | Hf 35 | −0.0002 −0.0044 −0.0195 | 2.68 | 13.344 | 13 |
| 217 | Hf 36 | −0.0200 −0.0000 −0.0000 | 3.45 | 16.460 | 12 |
| 218 | Hf 36 | −0.0053 −0.0193 0.0000 | 2.84 | 14.698 | 12 |
| 219 | Hf 36 | −0.0002 −0.0044 −0.0195 | 3.05 | 15.710 | 12 |
| 220 | Hf 37 | −0.0200 −0.0000 −0.0000 | 3.00 | 14.537 | 12 |
| 221 | Hf 37 | −0.0053 −0.0193 0.0000 | 2.88 | 14.312 | 12 |
| 222 | Hf 37 | −0.0002 −0.0044 −0.0195 | 3.45 | 17.699 | 12 |

## The run that the report quotes

```
DAV:   6    -0.489739864458E+03    0.15110E-03   -0.15566E-02  3944   0.496E-01    0.306E+00
DAV:   7    -0.489739326087E+03    0.53837E-03   -0.27851E-03  3736   0.145E-01    0.817E-01
DAV:   8    -0.489739336598E+03   -0.10510E-04   -0.50446E-04  3960   0.656E-02    0.351E-01
DAV:   9    -0.489739337068E+03   -0.46985E-06   -0.32441E-05  3800   0.199E-02    0.349E-01
DAV:  10    -0.489739339731E+03   -0.26636E-05   -0.19786E-05  3592   0.110E-02    0.120E-01
DAV:  11    -0.489739342456E+03   -0.27249E-05   -0.48678E-06  2704   0.650E-03    0.367E-02
DAV:  12    -0.489739343143E+03   -0.68716E-06   -0.76648E-07  1864   0.548E-03
   1 F= -.48973934E+03 E0= -.48973934E+03  d E =-.446925E-38
```

```
  FREE ENERGIE OF THE ION-ELECTRON SYSTEM (eV)
  ---------------------------------------------------
  free  energy   TOTEN  =      -489.73934314 eV

  energy  without entropy=     -489.73934314  energy(sigma->0) =     -489.73934314
 POSITION                                       TOTAL-FORCE (eV/Angst)
 -----------------------------------------------------------------------------------
      5.49634      0.59964      2.05445        -0.004568      0.002231      0.008855
      6.96074      6.51393     11.93841        -0.005599      0.003003      0.004835
      3.89278      7.76404      9.39455         0.006438     -0.003295      0.002703
      6.34809      3.75978      4.10055        -0.001083      0.001519      0.004420
      1.58066      6.25486      6.11184        -0.049037      0.049966      0.028347
      8.57984      7.07119      4.52349        -0.012174      0.029628      0.077828
      6.63128      9.48796      5.31663         0.019060     -0.023577      0.051840
      7.18878      8.88678      9.21800        -0.020079      0.041193      0.062092
      8.39932      3.41852      3.94533         0.003982     -0.007264      0.003133
      5.53815      3.23697     11.92580        -0.004659      0.008363      0.004067
      3.45621      8.80934      3.78171         0.009263     -0.008942      0.011550
      7.24750      3.26874     10.90175         0.006375      0.001040      0.002689
      3.65411      5.85502      8.69292         0.016958     -0.004224     -0.005720
      2.20838      4.75377      9.89016        -0.002052      0.004515      0.012426
      6.08803      6.35700      6.97611         0.013077      0.023369      0.021651
      9.73777      9.71504      6.62838         0.010478      0.012003      0.005924
      2.06782      4.60883     13.53753        -0.000333     -0.004221     -0.002700
      2.80747      2.91802      9.33863        -0.000315     -0.001032     -0.003798
      2.26158      2.69783      7.28233         0.000591      0.002079      0.002309
      8.58441      7.34140      9.28367         0.042098     -0.030411      0.121550
      5.58119      6.83979      2.33912         0.000564     -0.000156     -0.000285
      7.00034      1.80504      1.40244         0.003699      0.004168     -0.012352
      6.65420      4.06112      9.07910         0.000982     -0.000743     -0.004107
      3.94129      3.03524      6.12726        -0.008215      0.009394     -0.011092
      3.95789      8.11758      6.39283        -0.004952      0.010586     -0.011068
      7.74073      4.12953      6.51275        -0.006428      0.009347     -0.017503
      1.54152      4.71672      1.13987        -0.000199      0.001828     -0.000663
      5.52243      5.41648      0.71030         0.007913     -0.004906      0.001177
      3.80084      6.59896      3.67003        -0.005773      0.000458     -0.008637
      2.78586      2.69735      1.48878         0.002404     -0.002655      0.001879
      2.28651      8.21055     12.64927         0.002927     -0.000573     -0.000761
      4.31643      9.50724     12.73216        -0.005433      0.006419     -0.003574
      5.02825      5.55566     11.97822         0.000779     -0.003403      0.002730
      0.30453      0.19082      0.48673        -0.002928      0.007007      0.002288
      6.87107      1.30036      4.05076        -0.015176     -0.038545      0.012480
      6.11683      6.52352      9.58870        -0.024003     -0.037820     -0.004310
      8.03377      7.96961      6.92336         0.025420     -0.056346     -0.360204
 -----------------------------------------------------------------------------------
    total drift:                                0.001082      0.000356      0.000189
```

## Frequencies at the wave vectors that the supercell holds, in THz

Further known sources of error: the phonons' missing dipole–dipole term.
